# Molecular dynamics: survival, melting and thermal motion: Fe3Si4Se12F, polymorph S24

The nominal charges in Fe3Si4Se12F are Fe +3, Si +4, Se -2 and F -1.

Heating polymorph S24 at 20 K/ps and zero pressure in the learned potential (240 atoms, classical nuclei, and no surface, so a crystal superheats); ± is the standard error over runs, or half the step between readings if larger
run   mean order stays under 0.25 (K)  all atoms flow (K)  run ended (K)
1     1600                             1720                1880, flowing
2     1480                             1560                1760, flowing
3     1600                             1720                1920, flowing
mean  1560 ± 40                        1667 ± 53

The melt less the crystal, both at 1200 K; ± is from five blocks of 8 ps in all, doubled for their correlation, and leaves out slower swings of the melt, which may not have settled in so short a run
enthalpy, the heat of melting (meV/atom)  94 ± 12
change of volume (Å³/atom)                5.04 ± 0.23

A slab of the crystal beside its melt, which began as a third of the box, 40 ps at each temperature after 4 ps of settling; the rise is between the run's first and last 6 ps, so it misses what melted sooner and can be small where the slab has gone; ± is from the enthalpy's scatter, allowing for its correlation; only growth shows that a run is below the melting point, since a slab can stand this long above it
T (K)  enthalpy's rise (% of the heat of melting)  slab's atoms still in place, steadiest element (%)  melt on the lattice (%)
960    -16 ± 3                                     0                                                   5 to 2
1080   -8 ± 5                                      92                                                  2 to 5
1200   9 ± 6                                       4                                                   3 to 1
1320   28 ± 5                                      5                                                   4 to 2
1440   29 ± 8                                      1                                                   2 to 1
1570   22 ± 9                                      4                                                   2 to 2

Fixed temperatures, 50 ps each; ± is from five blocks; the enthalpy is from the crystal at rest; order is 1 at rest, and falls to 0 in a liquid but also where whole layers slide or groups turn; moves are over the last 40 ps, after settling; relaxed is the last frame at 0 K against the start
T set (K)  found (K)  enthalpy (meV/atom)  V (Å³/atom)     mean order  elements' order  atoms beyond 2 Å, 6 Å (%)  relaxed (meV/atom)
300        306        80.3 ± 0.8           23.919 ± 0.042  0.75        0.69 to 0.95     0, 0                       0.0
500        503        133.3 ± 1.6          24.172 ± 0.057  0.62        0.44 to 0.91     0, 0                       0.6
700        703        187.7 ± 1.1          24.383 ± 0.046  0.73        0.66 to 0.91     0, 0                       0.5
900        907        246.0 ± 2.5          24.623 ± 0.088  0.66        0.57 to 0.82     0, 0                       0.2
1100       1097       301.9 ± 3.9          24.754 ± 0.057  0.54        0.47 to 0.76     0, 0                       3.0

Straight lines through the runs set at 300, 500, 700 and 900 K, against the temperatures found
volume expansion (10⁻⁶/K)  48 ± 6
heat capacity (k/atom)     3.20 ± 0.05

Motion with no defects put in: the thermal factor B at 300 K, which is 8π² times an atom's variance along one direction, among those that kept to one site; and the moves from start to end of 40 ps at 1100 K; D is an upper limit where under two atoms went 6 Å
element  B (Å²)       atoms in B  atoms beyond 2 Å  beyond 6 Å  D (cm²/s)
F        3.77 ± 0.20  12          0 of 12           0           not resolved
Si       2.22 ± 0.09  43          0 of 48           0           not resolved
Fe       1.39 ± 0.06  36          0 of 36           0           not resolved
Se       1.83 ± 0.07  116         0 of 144          0           not resolved

Configurations for which the potential warned that its answers are less reliable, which the errors here leave out
in                        share (%)
the heating               7
the runs beside the melt  85

Wall time and hardware
Molecular dynamics (heating, beside the melt, fixed temperatures) in the learned potential, 240 to 720 atoms, 415928 configurations: 1246 s on one NVIDIA H100 shared with up to 1 other run
